# A search for the first reaction for S1: Ba5Mg4Br18

Its self-consistent runs, the preliminary ones and those for corrections included. Energies and band edges depend on the cutoff and k-points, and different programs and functionals share no zero
| Program | Functional | Cutoff (eV) | Cell | Å³/atom | k-points | Energy (eV) | Pressure (GPa) | Largest force (eV/Å) |
| --- | --- | --- | --- | --- | --- | --- | --- | --- |
| VASP | r2scan+rvv10 (spin) | 500 | Ba4Br8 | 34.482 | 6 | −244.60674 |  | 0.0300 |
| VASP | r2scan+rvv10 | 600 | Ba4Br8 | 33.643 | 6 | −244.63729 | 0.013 | 0.0059 |
| VASP | r2scan+rvv10 | 600 | Ba4Br8 | 33.643 | 16 | −244.64337 | 0.022 | 0.0074 |
| VASP | r2scan+rvv10 (spin) | 500 | Mg1Br2 | 27.920 | 12 | −35.28991 |  | 0.0003 |
| VASP | r2scan+rvv10 | 600 | Mg1Br2 | 26.528 | 9 | −35.29247 | −0.004 | 0.0008 |
| VASP | r2scan+rvv10 | 600 | Mg1Br2 | 26.528 | 38 | −35.30372 | −0.064 | 0.0058 |
| VASP | r2scan+rvv10 (spin) | 500 | Ba4Mg2Br12 | 33.030 | 6 | −315.06217 |  | 0.0301 |
| VASP | r2scan+rvv10 | 600 | Ba4Mg2Br12 | 31.975 | 5 | −315.12003 | 0.022 | 0.0057 |
| VASP | r2scan+rvv10 | 600 | Ba4Mg2Br12 | 31.975 | 14 | −315.12124 | 0.033 | 0.0058 |
| VASP | r2scan+rvv10 | 600 | N1H3 | 487.500 | 1 | −20.19734 | −0.005 | 0.0048 |
| VASP | r2scan+rvv10 | 600 | N1H3 | 487.500 | 1 | −20.19734 | −0.005 | 0.0049 |
| VASP | r2scan+rvv10 (spin) | 500 | H12N4 | 7.914 | 8 | −82.50638 |  | 0.1259 |
| VASP | r2scan+rvv10 | 600 | H12N4 | 7.282 | 6 | −82.60072 | −0.082 | 0.0177 |
| VASP | r2scan+rvv10 | 600 | H12N4 | 7.282 | 22 | −82.60153 | −0.387 | 0.0177 |
| VASP | r2scan+rvv10 (spin) | 500 | H12N4 | 9.545 | 6 | −82.32498 |  | 0.1513 |
| VASP | r2scan+rvv10 | 600 | H12N4 | 7.247 | 4 | −82.60042 | −0.062 | 0.0246 |
| VASP | r2scan+rvv10 | 600 | H12N4 | 7.211 | 6 | −82.60067 | −0.013 | 0.0100 |
| VASP | r2scan+rvv10 | 600 | H12N4 | 7.211 | 22 | −82.60117 | −0.214 | 0.0098 |
| VASP | r2scan+rvv10 (spin) | 500 | H12N4 | 7.139 | 16 | −82.50115 |  | 0.1268 |
| VASP | r2scan+rvv10 | 600 | H12N4 | 6.924 | 10 | −82.57303 | −0.030 | 0.0196 |
| VASP | r2scan+rvv10 | 600 | H12N4 | 6.924 | 48 | −82.57322 | −0.315 | 0.0191 |
| VASP | r2scan+rvv10 (spin) | 500 | Mg4H24Br8N8 | 13.180 | 6 | −310.93668 |  | 0.2424 |
| VASP | r2scan+rvv10 | 600 | Mg4H24Br8N8 | 12.433 | 5 | −311.19379 | 0.008 | 0.0142 |
| VASP | r2scan+rvv10 | 600 | Mg4H24Br8N8 | 12.433 | 12 | −311.20027 | −0.108 | 0.0142 |
